# Powder patterns and thermal motion: MnSnOF6, polymorph S7

DFT here is VASP in r²SCAN+rVV10.

The nominal charges in MnSnOF6 are Mn +4, Sn +4, O -2 and F -1.

Conventional cell of polymorph S7 at 300 K, from DFT's static cell and the learned potential's expansion by zero-point and thermal motion together
| Space group | a (Å) | b | c | α (°) | β | γ |
| --- | --- | --- | --- | --- | --- | --- |
| P4_2/mcm | 8.145 | 8.145 | 8.132 | 90.0 | 90.0 | 90.0 |

Its highest X-ray peaks from 2θ = 3.1° to 70°, simulated for a wavelength of 1.5406 Å and lines 0.12° wide, each given by the reflection that adds the most at its top, and how far the learned potential's own cell would shift that
| h k l | d (Å) | 2θ (°) | Peak's height (highest = 100) | Shift in 2θ (°) |
| --- | --- | --- | --- | --- |
| 1 1 1 | 4.701 | 18.86 | 22 | 0.02 |
| 2 0 0 | 4.073 | 21.80 | 100 | 0.02 |
| 2 0 2 | 2.878 | 31.05 | 44 | 0.03 |
| 4 0 0 | 2.036 | 44.45 | 24 | 0.04 |
| 4 0 2 | 1.821 | 50.05 | 36 | 0.05 |
| 4 2 2 | 1.662 | 55.21 | 16 | 0.06 |

Mean square displacements in S7 at 300 K, in the learned potential (Å²)
| O | F | Mn | Sn |
| --- | --- | --- | --- |
| 0.0683 | 0.0262 | 0.0072 | 0.0063 |

Limits and warnings
Texture, absorption, anomalous scattering and diffuse scattering are left out.
The neutron pattern is the nuclei's alone, with no magnetic lines.
In S7 79% of the rms force at 100 K isn't harmonic, so its values at that temperature and above are rough.
No separate long-range electric term is added to the phonons, so the splitting of longitudinal from transverse optical modes is missing at Γ and rough near it.
Fluorescence from Mn would raise the background at this wavelength (copper Kα₁).




Further known sources of error: the mesh of k-points or wave vectors.